# Local structure and the atoms' vibrations: V2CrGeF20, polymorph F3

The nominal charges in V2CrGeF20 are V +5, Cr +6, Ge +4 and F -1.

Local structure and the atoms' vibrations of polymorph F3: near contacts, from the learned potential's harmonic phonons
Polymorph F3 is an ensemble of orderings, and the values are those of ordering F3-8 (P1, 48 atoms) alone. It stands for 57% of the weight at 300 K, which is its own and that of any other orderings that weren't calculated and are assigned to it. It is periodic, so disorder among the sites isn't included.
| Pair | Contacts in the primitive cell | Mean length (Å) | Static variance (Å²) | Thermal σ² at 20 K (Å²) | At 300 K | Range of lengths (Å) | Range of σ² at 300 K |
| --- | --- | --- | --- | --- | --- | --- | --- |
| F–F | 1 | 1.412 | 0.0000 | 0.0019 | 0.0019 | 1.412 to 1.412 | 0.0019 to 0.0019 |
| V–F from 1.68 Å | 16 | 1.702 | 0.0002 | 0.0016 | 0.0017 | 1.684 to 1.737 | 0.0016 to 0.0018 |
| V–F from 1.96 Å | 8 | 1.997 | 0.0006 | 0.0031 | 0.0051 | 1.962 to 2.025 | 0.0046 to 0.0056 |
| Cr–F from 1.68 Å | 8 | 1.693 | 0.0001 | 0.0016 | 0.0017 | 1.680 to 1.706 | 0.0016 to 0.0018 |
| Cr–F from 1.95 Å | 4 | 1.978 | 0.0010 | 0.0029 | 0.0046 | 1.947 to 2.009 | 0.0043 to 0.0049 |
| Ge–F | 12 | 1.800 | 0.0045 | 0.0021 | 0.0027 | 1.703 to 1.861 | 0.0016 to 0.0035 |

The atoms' vibrations in ordering F3-8, where β is the reduced partition function ratio for a nominal isotope one unit heavier than the element's mean mass
| Element | Kinetic energy at 300 K (meV) | Mean force constant (N/m) | 1000 ln β per mass unit at 300 K | At 600 K |
| --- | --- | --- | --- | --- |
| F | 49.84 | 192 | 21.40 | 5.92 |
| V | 54.77 | 774 | 11.91 | 3.39 |
| Cr | 54.61 | 777 | 11.55 | 3.27 |
| Ge | 48.19 | 613 | 4.95 | 1.35 |

Limits and warnings
The motion is harmonic, so the peaks are symmetric. These values have no error bar of their own.
With the force constants interpolated between the supercell's own wave vectors, ordering F3-8 has imaginary modes down to 0.23i THz, which are left out of any sum that meets them. At q = (0, −1/2, −1/2) in the conventional cell's reciprocal axes, interpolation gives 0.17i THz, and a supercell that holds that wave vector gives 0.19i THz. So the potential has a weak instability there, and values that hang on the lowest modes are unsure.
The potential has no spins, so magnetic order, its heat capacity and its coupling to the lattice are left out.
With the force constants interpolated between the supercell's own wave vectors, ordering F3-3 has imaginary modes down to 0.40i THz, which are left out of any sum that meets them. At q = (0, 1/2, 1/2) in the conventional cell's reciprocal axes, interpolation gives 0.39i THz, and a supercell that holds that wave vector gives 0.23i THz. So the potential has a weak instability there, and values that hang on the lowest modes are unsure.
With the force constants interpolated between the supercell's own wave vectors, ordering F3-1 has imaginary modes down to 0.42i THz, which are left out of any sum that meets them. At q = (0, 1/2, 1/2) in the conventional cell's reciprocal axes, interpolation gives 0.42i THz, and a supercell that holds that wave vector gives 0.24i THz. So the potential has a weak instability there, and values that hang on the lowest modes are unsure.
In ordering F3-8 51% of the rms force at 300 K isn't harmonic, so its values at that temperature and above are rough.
In ordering F3-3 48% of the rms force at 300 K isn't harmonic, so its values at that temperature and above are rough.
In ordering F3-1 60% of the rms force at 300 K isn't harmonic, so its values at that temperature and above are rough.
No separate long-range electric term is added to the phonons, so the splitting of longitudinal from transverse optical modes is missing at Γ and rough near it.

Wall time and hardware
The phonons, the pair distributions and the neutron spectra together, in the learned potential, for ordering F3-8 (48 atoms in the cell): 77 s on one H100 and 20 CPU cores, both shared with up to five other calculations.
The phonons, the pair distributions and the neutron spectra together, in the learned potential, for ordering F3-3 (48 atoms in the cell): 84 s on one H100 and 20 CPU cores, both shared with up to five other calculations.
The phonons, the pair distributions and the neutron spectra together, in the learned potential, for ordering F3-1 (48 atoms in the cell): 94 s on one H100 and 20 CPU cores, both shared with up to five other calculations.
